# A search under pressure: Sc2SnI8

DFT here is VASP in r²SCAN+rVV10.

P1 at 12 GPa, as DFT relaxed it:
C2/m; a 35.134, b 3.835, c 8.902, α 90.0, β 101.2, γ 90.0
Sc 4i 0.407 0.000 0.680
Sc 4i 0.086 0.000 0.813
Sn 4i 0.223 0.500 0.205
I 4i 0.372 0.000 0.336
I 4i 0.026 0.500 0.768
I 4i 0.450 0.500 0.897
I 4i 0.449 0.500 0.526
I 4i 0.295 0.500 0.067
I 4i 0.127 0.500 0.034
I 4i 0.345 0.500 0.636
I 4i 0.276 0.000 0.387
Sc has 8 I at 2.83–3.08 Å; Sn has 6 I at 2.93–3.44 Å (and the next at 3.57).

VASP's OSZICAR for P1 at 12 GPa, and the stress from its OUTCAR, to which the script adds a correction for the finite basis (the Pulay stress):
       N       E                     dE             d eps       ncg     rms          rms(c)
DAV:   1    -0.510541745928E+03   -0.51054E+03   -0.67623E+00  7640   0.141E+01    0.528E+00
DAV:   2    -0.510457471007E+03    0.84275E-01   -0.73583E-01  8352   0.760E+00    0.348E+00
DAV:   3    -0.510472057365E+03   -0.14586E-01   -0.12232E-01  8440   0.259E+00    0.205E+00
DAV:   4    -0.510477937895E+03   -0.58805E-02   -0.31697E-02  8160   0.935E-01    0.219E-01
DAV:   5    -0.510477994042E+03   -0.56146E-04   -0.67171E-03  7320   0.422E-01    0.303E-01
DAV:   6    -0.510478038216E+03   -0.44174E-04   -0.79039E-04  7216   0.162E-01    0.310E-01
DAV:   7    -0.510478084561E+03   -0.46345E-04   -0.43391E-05  5096   0.575E-02    0.301E-01
DAV:   8    -0.510478032452E+03    0.52108E-04   -0.27739E-04  7376   0.116E-01    0.443E-01
DAV:   9    -0.510478485379E+03   -0.45293E-03   -0.36364E-03  7256   0.418E-01    0.648E-01
DAV:  10    -0.510478184985E+03    0.30039E-03   -0.64596E-04  6864   0.137E-01    0.572E-01
DAV:  11    -0.510478153822E+03    0.31163E-04   -0.67736E-05  6320   0.510E-02    0.580E-01
DAV:  12    -0.510478157036E+03   -0.32144E-05   -0.34398E-06  3504   0.218E-02
   1 F= -.51047816E+03 E0= -.51047816E+03  d E =-.186429E-19
  in kB     118.39025   115.48264   118.07202     0.00000    -0.00000    -0.07687
  external pressure =      117.31 kB  Pullay stress =        0.00 kB

P2 at 12 GPa, as DFT relaxed it:
Cm; a 35.036, b 3.797, c 9.029, α 90.0, β 100.8, γ 90.0
Sc 2a 0.845 0.000 0.258
Sc 2a 0.518 0.500 0.871
Sc 2a 0.837 0.500 0.747
Sc 2a 0.650 0.000 0.270
Sn 2a 0.523 0.000 0.382
Sn 2a 0.714 0.500 0.885
I 2a 0.564 0.000 0.728
I 2a 0.905 0.500 0.298
I 2a 0.979 0.000 0.156
I 2a 0.980 0.000 0.545
I 2a 0.880 0.000 0.960
I 2a 0.639 0.500 0.027
I 2a 0.727 0.000 0.150
I 2a 0.805 0.500 0.038
I 2a 0.602 0.500 0.411
I 2a 0.879 0.000 0.594
I 2a 0.957 0.500 0.832
I 2a 0.559 0.000 0.091
I 2a 0.802 0.500 0.407
I 2a 0.660 0.000 0.711
I 2a 0.702 0.500 0.440
I 2a 0.774 0.000 0.702
Sc has 8 I at 2.81–3.31 Å; Sn has 8 I at 2.91–3.47 Å.

VASP's OSZICAR for P2 at 12 GPa, and the stress from its OUTCAR, to which the script adds a correction for the finite basis (the Pulay stress):
       N       E                     dE             d eps       ncg     rms          rms(c)
DAV:   1    -0.510321604062E+03   -0.51032E+03   -0.68401E+00  7568   0.144E+01    0.530E+00
DAV:   2    -0.510215474911E+03    0.10613E+00   -0.75611E-01  8400   0.818E+00    0.347E+00
DAV:   3    -0.510231939118E+03   -0.16464E-01   -0.11959E-01  8424   0.277E+00    0.196E+00
DAV:   4    -0.510236994036E+03   -0.50549E-02   -0.28551E-02  8112   0.921E-01    0.217E-01
DAV:   5    -0.510236992358E+03    0.16783E-05   -0.52024E-03  8040   0.415E-01    0.271E-01
DAV:   6    -0.510237018395E+03   -0.26037E-04   -0.55930E-04  7272   0.137E-01    0.258E-01
DAV:   7    -0.510237009625E+03    0.87698E-05   -0.27289E-05  4696   0.556E-02    0.242E-01
DAV:   8    -0.510236703540E+03    0.30609E-03   -0.52598E-04  7504   0.165E-01    0.198E-01
DAV:   9    -0.510236683364E+03    0.20175E-04   -0.81753E-05  5984   0.613E-02    0.164E-01
DAV:  10    -0.510236660872E+03    0.22492E-04   -0.85817E-06  3808   0.293E-02    0.147E-01
DAV:  11    -0.510236638146E+03    0.22726E-04   -0.12410E-05  3912   0.498E-02    0.988E-02
DAV:  12    -0.510236623919E+03    0.14227E-04   -0.11035E-04  6272   0.502E-02    0.367E-02
DAV:  13    -0.510236624123E+03   -0.20316E-06   -0.88971E-06  3656   0.408E-02
   1 F= -.51023662E+03 E0= -.51023662E+03  d E =-.174771E-15
  in kB     118.78839   114.88436   117.53087     0.00000    -0.00000    -0.01637
  external pressure =      117.07 kB  Pullay stress =        0.00 kB

P3 at 12 GPa, as DFT relaxed it:
Cm; a 36.073, b 3.803, c 8.856, α 90.0, β 102.0, γ 90.0
Sc 2a 0.850 0.000 0.269
Sc 2a 0.509 0.500 0.871
Sc 2a 0.843 0.500 0.757
Sc 2a 0.665 0.000 0.284
Sn 2a 0.546 0.000 0.442
Sn 2a 0.713 0.500 0.869
I 2a 0.572 0.500 0.716
I 2a 0.985 0.500 0.617
I 2a 0.992 0.000 0.266
I 2a 0.909 0.500 0.306
I 2a 0.880 0.000 0.980
I 2a 0.647 0.500 0.035
I 2a 0.733 0.000 0.149
I 2a 0.807 0.500 0.047
I 2a 0.612 0.500 0.365
I 2a 0.888 0.000 0.616
I 2a 0.955 0.500 0.940
I 2a 0.558 0.000 0.048
I 2a 0.809 0.500 0.421
I 2a 0.658 0.000 0.699
I 2a 0.713 0.500 0.464
I 2a 0.781 0.000 0.713
Sc has 7 or 8 I at 2.82–3.09 Å; Sn has 6 or 7 I at 2.93–3.43 Å.

VASP's OSZICAR for P3 at 12 GPa, and the stress from its OUTCAR, to which the script adds a correction for the finite basis (the Pulay stress):
       N       E                     dE             d eps       ncg     rms          rms(c)
DAV:   1    -0.510639818491E+03   -0.51064E+03   -0.67342E+00  7696   0.145E+01    0.534E+00
DAV:   2    -0.510516330852E+03    0.12349E+00   -0.78872E-01  8256   0.823E+00    0.343E+00
DAV:   3    -0.510534086671E+03   -0.17756E-01   -0.13271E-01  8416   0.276E+00    0.201E+00
DAV:   4    -0.510539798630E+03   -0.57120E-02   -0.29087E-02  8160   0.974E-01    0.214E-01
DAV:   5    -0.510539901568E+03   -0.10294E-03   -0.68287E-03  7992   0.497E-01    0.278E-01
DAV:   6    -0.510539910029E+03   -0.84615E-05   -0.70587E-04  7576   0.163E-01    0.263E-01
DAV:   7    -0.510539892300E+03    0.17730E-04   -0.41799E-05  5072   0.674E-02    0.226E-01
DAV:   8    -0.510539573810E+03    0.31849E-03   -0.49671E-04  7712   0.158E-01    0.135E-01
DAV:   9    -0.510539546438E+03    0.27372E-04   -0.15049E-04  6592   0.642E-02    0.126E-01
DAV:  10    -0.510539549394E+03   -0.29564E-05   -0.64744E-06  3808   0.294E-02
   1 F= -.51053955E+03 E0= -.51053955E+03  d E =-.400046E-11
  in kB     118.88795   115.15716   118.31632     0.00000    -0.00000     0.05067
  external pressure =      117.45 kB  Pullay stress =        0.00 kB

SnI2 at 12 GPa, as DFT relaxed it:
Pnma; a 8.313, b 3.957, c 10.330, α 90.0, β 90.0, γ 90.0
Sn 4c 0.673 0.250 0.666
I 4c 0.489 0.750 0.839
I 4c 0.833 0.250 0.940
Sn has 8 I at 3.03–3.29 Å.

VASP's OSZICAR for SnI2 at 12 GPa, and the stress from its OUTCAR, to which the script adds a correction for the finite basis (the Pulay stress):
       N       E                     dE             d eps       ncg     rms          rms(c)
DAV:   1    -0.294979331906E+03   -0.29498E+03   -0.37318E+00  3968   0.141E+01    0.397E+00
DAV:   2    -0.295015311117E+03   -0.35979E-01   -0.19915E-01  4296   0.665E+00    0.269E+00
DAV:   3    -0.295032108869E+03   -0.16798E-01   -0.40784E-02  4528   0.158E+00    0.609E-01
DAV:   4    -0.295033233281E+03   -0.11244E-02   -0.55244E-03  3904   0.487E-01    0.948E-02
DAV:   5    -0.295033139351E+03    0.93930E-04   -0.67313E-04  4384   0.207E-01    0.842E-02
DAV:   6    -0.295032576821E+03    0.56253E-03   -0.44565E-04  4160   0.224E-01    0.127E-02
DAV:   7    -0.295032457477E+03    0.11934E-03   -0.31164E-05  2528   0.661E-02    0.109E-02
DAV:   8    -0.295032381760E+03    0.75717E-04   -0.10809E-05  2512   0.411E-02    0.484E-03
DAV:   9    -0.295032340011E+03    0.41749E-04   -0.32029E-06  1880   0.292E-02    0.145E-03
DAV:  10    -0.295032333948E+03    0.60630E-05   -0.14620E-06  1792   0.230E-02    0.110E-03
DAV:  11    -0.295032333665E+03    0.28295E-06   -0.11573E-06  1768   0.294E-02
   1 F= -.29503233E+03 E0= -.29503233E+03  d E =-.376939E-11
  in kB     118.73110   118.47821   118.24687     0.00000     0.00000     0.00000
  external pressure =      118.49 kB  Pullay stress =        0.00 kB

ScI3 at 12 GPa, as DFT relaxed it:
Cmcm; a 3.764, b 12.362, c 9.023, α 90.0, β 90.0, γ 90.0
Sc 4c 0.500 0.257 0.750
I 4c 0.000 0.427 0.750
I 8f 0.000 0.140 0.565
Sc has 8 I at 2.82–3.11 Å.

VASP's OSZICAR for ScI3 at 12 GPa, and the stress from its OUTCAR, to which the script adds a correction for the finite basis (the Pulay stress):
       N       E                     dE             d eps       ncg     rms          rms(c)
DAV:   1    -0.181851479174E+03   -0.18185E+03   -0.22341E+00  4128   0.102E+01    0.288E+00
DAV:   2    -0.181817723412E+03    0.33756E-01   -0.17693E-01  4576   0.575E+00    0.194E+00
DAV:   3    -0.181820543815E+03   -0.28204E-02   -0.25183E-02  4776   0.191E+00    0.121E+00
DAV:   4    -0.181821332212E+03   -0.78840E-03   -0.50959E-03  4032   0.406E-01    0.878E-02
DAV:   5    -0.181821283239E+03    0.48973E-04   -0.63910E-04  4864   0.230E-01    0.137E-01
DAV:   6    -0.181821274008E+03    0.92304E-05   -0.10372E-04  4564   0.543E-02    0.112E-01
DAV:   7    -0.181821278924E+03   -0.49156E-05   -0.15394E-05  3564   0.335E-02    0.448E-02
DAV:   8    -0.181821279516E+03   -0.59212E-06   -0.36334E-06  2112   0.208E-02
   1 F= -.18182128E+03 E0= -.18182128E+03  d E =-.458967E-43
  in kB     116.63379   117.73405   117.92598     0.00000     0.00000     0.00000
  external pressure =      117.43 kB  Pullay stress =        0.00 kB
